# A search for hops corrected by DFT for S4: MnSnOF6

Its self-consistent runs
| Program | Functional | Cutoff (eV) | Cell | Å³/atom | k-points | Energy (eV) | Pressure (GPa) | Largest force (eV/Å) |
| --- | --- | --- | --- | --- | --- | --- | --- | --- |
| VASP | r2scan+rvv10 (spin) | 600 | Mn8Sn8O8F48Ar1 | 14.431 | 1 | −687.47488 | 0.332 | 0.3851 |
| VASP | r2scan+rvv10 (spin) | 600 | Mn8Sn8O8F48Ar1 | 14.431 | 1 | −687.59648 | 0.648 | 0.2835 |
| VASP | r2scan+rvv10 (spin) | 600 | Mn8Sn8O8F48Ar1 | 14.431 | 1 | −687.46683 | 0.481 | 0.2954 |
| VASP | r2scan+rvv10 (spin) | 600 | Mn8Sn8O8F48Ar1 | 14.431 | 1 | −687.50477 | 0.527 | 0.1198 |
| VASP | r2scan+rvv10 (spin) | 600 | Mn8Sn8O8F48Ar1 | 14.431 | 1 | −687.46530 | 0.343 | 0.4770 |
| VASP | r2scan+rvv10 (spin) | 600 | Mn8Sn8O8F48Ar1 | 14.431 | 1 | −687.56788 | 0.640 | 0.1429 |
| VASP | r2scan+rvv10 (spin) | 600 | Mn8Sn8O8F48Ar1 | 14.431 | 1 | −687.59057 | 0.646 | 0.0522 |
| VASP | r2scan+rvv10 (spin) | 600 | Mn8Sn8O8F48Ar1 | 14.431 | 1 | −687.47470 | 0.286 | 0.3856 |
| VASP | r2scan+rvv10 (spin) | 600 | Mn8Sn8O8F48Ar1 | 14.431 | 1 | −687.57319 | 0.633 | 0.1164 |
| VASP | r2scan+rvv10 (spin) | 600 | Mn8Sn8O8F48Ar1 | 14.431 | 1 | −685.58981 | 0.217 | 0.7437 |
| VASP | r2scan+rvv10 (spin) | 600 | Mn8Sn8O8F48Ar1 | 14.431 | 1 | −685.79805 | 0.632 | 0.2002 |
| VASP | r2scan+rvv10 (spin) | 600 | Mn8Sn8O8F48Ar1 | 14.431 | 1 | −685.81328 | 0.625 | 0.2705 |
| VASP | r2scan+rvv10 (spin) | 600 | Mn8Sn8O8F48Ar1 | 14.431 | 1 | −685.66902 | 0.310 | 0.3669 |
| VASP | r2scan+rvv10 (spin) | 600 | Mn8Sn8O8F48Ar1 | 14.431 | 1 | −685.74509 | 0.499 | 0.1199 |
| VASP | r2scan+rvv10 (spin) | 600 | Mn8Sn8O8F48Ar1 | 14.431 | 1 | −685.55722 | 0.497 | 0.7466 |
| VASP | r2scan+rvv10 (spin) | 600 | Mn8Sn8O8F48Ar1 | 14.431 | 1 | −685.66067 | 0.670 | 0.1187 |
| VASP | r2scan+rvv10 (spin) | 600 | Mn8Sn8O8F48Ar1 | 14.431 | 1 | −685.67367 | 0.662 | 0.2248 |
